# Phonons of S2 in DFT: Ra2HoIn2I13

Calculated with VASP (r²SCAN+rVV10) and phonopy.

## The displacements

| Run | Atom | Displacement (Å) | Energy above the undisplaced cell (meV) | Restoring force over displacement (eV/Å²) | Electronic steps |
| --- | --- | --- | --- | --- | --- |
| 1 | In 1 | 0.0200 0.0000 0.0000 | 1.66 | 7.958 | 17 |
| 2 | In 1 | 0.0079 0.0184 0.0000 | 1.54 | 7.809 | 16 |
| 3 | In 1 | 0.0054 0.0036 0.0189 | 1.80 | 7.823 | 14 |
| 4 | In 2 | 0.0200 0.0000 0.0000 | 1.30 | 7.110 | 16 |
| 5 | In 2 | 0.0079 0.0184 0.0000 | 1.51 | 6.647 | 16 |
| 6 | In 2 | 0.0054 0.0036 0.0189 | 1.93 | 9.989 | 14 |
| 7 | In 3 | 0.0200 0.0000 0.0000 | 1.51 | 7.867 | 14 |
| 8 | In 3 | 0.0079 0.0184 0.0000 | 1.36 | 7.943 | 14 |
| 9 | In 3 | 0.0054 0.0036 0.0189 | 1.18 | 7.922 | 14 |
| 10 | In 4 | 0.0200 0.0000 0.0000 | 0.84 | 6.617 | 14 |
| 11 | In 4 | 0.0079 0.0184 0.0000 | 1.11 | 7.115 | 14 |
| 12 | In 4 | 0.0054 0.0036 0.0189 | 2.05 | 9.942 | 14 |
| 13 | I 5 | 0.0200 0.0000 0.0000 | 0.90 | 5.090 | 14 |
| 14 | I 5 | 0.0079 0.0184 0.0000 | 0.09 | 1.726 | 16 |
| 15 | I 5 | 0.0054 0.0036 0.0189 | 0.61 | 2.980 | 15 |
| 16 | I 6 | 0.0200 0.0000 0.0000 | 0.22 | 4.589 | 20 |
| 17 | I 6 | 0.0079 0.0184 0.0000 | 0.26 | 2.115 | 25 |
| 18 | I 6 | 0.0054 0.0036 0.0189 | 0.37 | 1.743 | 14 |
| 19 | I 7 | 0.0200 0.0000 0.0000 | 0.48 | 2.331 | 14 |
| 20 | I 7 | 0.0079 0.0184 0.0000 | 0.24 | 1.455 | 16 |
| 21 | I 7 | 0.0054 0.0036 0.0189 | −0.17 | 2.893 | 16 |
| 22 | I 8 | 0.0200 0.0000 0.0000 | 1.52 | 2.261 | 18 |
| 23 | I 8 | 0.0079 0.0184 0.0000 | 1.82 | 2.369 | 24 |
| 24 | I 8 | 0.0054 0.0036 0.0189 | 0.20 | 3.725 | 14 |
| 25 | I 9 | 0.0200 0.0000 0.0000 | 0.51 | 1.375 | 14 |
| 26 | I 9 | 0.0079 0.0184 0.0000 | −0.35 | 1.640 | 14 |
| 27 | I 9 | 0.0054 0.0036 0.0189 | 1.81 | 4.680 | 18 |
| 28 | I 10 | 0.0200 0.0000 0.0000 | 0.33 | 2.775 | 14 |
| 29 | I 10 | 0.0079 0.0184 0.0000 | 1.12 | 3.833 | 14 |
| 30 | I 10 | 0.0054 0.0036 0.0189 | 0.41 | 1.902 | 18 |
| 31 | I 11 | 0.0200 0.0000 0.0000 | 0.05 | 1.760 | 16 |
| 32 | I 11 | 0.0079 0.0184 0.0000 | 0.70 | 5.263 | 18 |
| 33 | I 11 | 0.0054 0.0036 0.0189 | 0.32 | 3.030 | 14 |
| 34 | I 12 | 0.0200 0.0000 0.0000 | 0.95 | 3.846 | 19 |
| 35 | I 12 | 0.0079 0.0184 0.0000 | 0.05 | 2.719 | 16 |
| 36 | I 12 | 0.0054 0.0036 0.0189 | 0.39 | 1.954 | 15 |
| 37 | I 13 | 0.0200 0.0000 0.0000 | −0.17 | 1.297 | 16 |
| 38 | I 13 | 0.0079 0.0184 0.0000 | 0.01 | 1.187 | 16 |
| 39 | I 13 | 0.0054 0.0036 0.0189 | 0.95 | 7.133 | 19 |
| 40 | I 14 | 0.0200 0.0000 0.0000 | 0.91 | 4.044 | 15 |
| 41 | I 14 | 0.0079 0.0184 0.0000 | 0.67 | 4.442 | 26 |
| 42 | I 14 | 0.0054 0.0036 0.0189 | −0.41 | 2.661 | 16 |
| 43 | I 15 | 0.0200 0.0000 0.0000 | 1.70 | 2.890 | 15 |
| 44 | I 15 | 0.0079 0.0184 0.0000 | 1.28 | 3.483 | 24 |
| 45 | I 15 | 0.0054 0.0036 0.0189 | 1.39 | 4.564 | 18 |
| 46 | I 16 | 0.0200 0.0000 0.0000 | 1.33 | 5.851 | 15 |
| 47 | I 16 | 0.0079 0.0184 0.0000 | 1.24 | 4.242 | 17 |
| 48 | I 16 | 0.0054 0.0036 0.0189 | 0.84 | 4.014 | 22 |
| 49 | I 17 | 0.0200 0.0000 0.0000 | 1.61 | 4.637 | 15 |
| 50 | I 17 | 0.0079 0.0184 0.0000 | 0.91 | 4.551 | 17 |
| 51 | I 17 | 0.0054 0.0036 0.0189 | 1.39 | 2.189 | 23 |
| 52 | I 18 | 0.0200 0.0000 0.0000 | 0.60 | 5.775 | 15 |
| 53 | I 18 | 0.0079 0.0184 0.0000 | −0.55 | 1.137 | 18 |
| 54 | I 18 | 0.0054 0.0036 0.0189 | 1.03 | 2.096 | 19 |
| 55 | I 19 | 0.0200 0.0000 0.0000 | 0.29 | 1.503 | 16 |
| 56 | I 19 | 0.0079 0.0184 0.0000 | 0.60 | 2.363 | 14 |
| 57 | I 19 | 0.0054 0.0036 0.0189 | 0.92 | 2.802 | 14 |
| 58 | I 20 | 0.0200 0.0000 0.0000 | 0.64 | 2.186 | 14 |
| 59 | I 20 | 0.0079 0.0184 0.0000 | 1.01 | 4.504 | 14 |
| 60 | I 20 | 0.0054 0.0036 0.0189 | 1.32 | 1.758 | 17 |
| 61 | I 21 | 0.0200 0.0000 0.0000 | 1.51 | 2.488 | 24 |
| 62 | I 21 | 0.0079 0.0184 0.0000 | 1.90 | 2.213 | 24 |
| 63 | I 21 | 0.0054 0.0036 0.0189 | 0.16 | 3.902 | 18 |
| 64 | I 22 | 0.0200 0.0000 0.0000 | −0.54 | 1.675 | 14 |
| 65 | I 22 | 0.0079 0.0184 0.0000 | −0.10 | 1.308 | 17 |
| 66 | I 22 | 0.0054 0.0036 0.0189 | 0.34 | 4.929 | 26 |
| 67 | I 23 | 0.0200 0.0000 0.0000 | 0.29 | 2.695 | 15 |
| 68 | I 23 | 0.0079 0.0184 0.0000 | 1.26 | 4.271 | 14 |
| 69 | I 23 | 0.0054 0.0036 0.0189 | 0.23 | 3.493 | 16 |
| 70 | I 24 | 0.0200 0.0000 0.0000 | −0.07 | 1.096 | 14 |
| 71 | I 24 | 0.0079 0.0184 0.0000 | 1.12 | 5.760 | 17 |
| 72 | I 24 | 0.0054 0.0036 0.0189 | 1.08 | 2.111 | 16 |
| 73 | I 25 | 0.0200 0.0000 0.0000 | 0.81 | 4.124 | 15 |
| 74 | I 25 | 0.0079 0.0184 0.0000 | −0.10 | 2.623 | 13 |
| 75 | I 25 | 0.0054 0.0036 0.0189 | −0.05 | 3.467 | 14 |
| 76 | I 26 | 0.0200 0.0000 0.0000 | 0.22 | 1.193 | 15 |
| 77 | I 26 | 0.0079 0.0184 0.0000 | 0.18 | 1.246 | 15 |
| 78 | I 26 | 0.0054 0.0036 0.0189 | 0.98 | 7.124 | 14 |
| 79 | I 27 | 0.0200 0.0000 0.0000 | 0.73 | 4.443 | 30 |
| 80 | I 27 | 0.0079 0.0184 0.0000 | 0.53 | 3.837 | 18 |
| 81 | I 27 | 0.0054 0.0036 0.0189 | 0.86 | 2.679 | 14 |
| 82 | I 28 | 0.0200 0.0000 0.0000 | 1.07 | 3.429 | 16 |
| 83 | I 28 | 0.0079 0.0184 0.0000 | 1.78 | 3.124 | 18 |
| 84 | I 28 | 0.0054 0.0036 0.0189 | 1.56 | 4.886 | 14 |
| 85 | I 29 | 0.0200 0.0000 0.0000 | 1.19 | 4.161 | 16 |
| 86 | I 29 | 0.0079 0.0184 0.0000 | 1.13 | 5.624 | 19 |
| 87 | I 29 | 0.0054 0.0036 0.0189 | 0.30 | 3.894 | 16 |
| 88 | I 30 | 0.0200 0.0000 0.0000 | 1.29 | 4.616 | 20 |
| 89 | I 30 | 0.0079 0.0184 0.0000 | 1.39 | 4.704 | 19 |
| 90 | I 30 | 0.0054 0.0036 0.0189 | 1.12 | 2.141 | 16 |
| 91 | Ho 31 | 0.0200 0.0000 0.0000 | 1.56 | 6.975 | 14 |
| 92 | Ho 31 | 0.0079 0.0184 0.0000 | 1.30 | 6.363 | 14 |
| 93 | Ho 31 | 0.0054 0.0036 0.0189 | 1.67 | 7.608 | 14 |
| 94 | Ho 32 | 0.0200 0.0000 0.0000 | 1.07 | 6.384 | 18 |
| 95 | Ho 32 | 0.0079 0.0184 0.0000 | 1.17 | 7.085 | 14 |
| 96 | Ho 32 | 0.0054 0.0036 0.0189 | 1.21 | 7.748 | 18 |
| 97 | Ra 33 | 0.0200 0.0000 0.0000 | 0.41 | 2.768 | 14 |
| 98 | Ra 33 | 0.0079 0.0184 0.0000 | 0.54 | 1.504 | 17 |
| 99 | Ra 33 | 0.0054 0.0036 0.0189 | 1.04 | 2.874 | 16 |
| 100 | Ra 34 | 0.0200 0.0000 0.0000 | −0.27 | 2.779 | 19 |
| 101 | Ra 34 | 0.0079 0.0184 0.0000 | 0.46 | 2.383 | 16 |
| 102 | Ra 34 | 0.0054 0.0036 0.0189 | 1.15 | 2.863 | 14 |
| 103 | Ra 35 | 0.0200 0.0000 0.0000 | 0.04 | 2.505 | 16 |
| 104 | Ra 35 | 0.0079 0.0184 0.0000 | −0.91 | 2.649 | 15 |
| 105 | Ra 35 | 0.0054 0.0036 0.0189 | −0.04 | 2.726 | 19 |
| 106 | Ra 36 | 0.0200 0.0000 0.0000 | 0.25 | 1.532 | 17 |
| 107 | Ra 36 | 0.0079 0.0184 0.0000 | 0.54 | 2.657 | 19 |
| 108 | Ra 36 | 0.0054 0.0036 0.0189 | 0.30 | 2.740 | 13 |
| 109 | In 1 | −0.0200 0.0000 0.0000 | 1.52 | 7.874 | 14 |
| 110 | In 1 | −0.0079 −0.0184 0.0000 | 1.54 | 7.557 | 16 |
| 111 | In 1 | −0.0054 −0.0036 −0.0189 | 1.31 | 7.698 | 16 |
| 112 | In 2 | −0.0200 0.0000 0.0000 | 1.52 | 6.910 | 22 |
| 113 | In 2 | −0.0079 −0.0184 0.0000 | 1.16 | 6.580 | 14 |
| 114 | In 2 | −0.0054 −0.0036 −0.0189 | 2.15 | 10.449 | 16 |
| 115 | In 3 | −0.0200 0.0000 0.0000 | 1.57 | 7.521 | 17 |
| 116 | In 3 | −0.0079 −0.0184 0.0000 | 1.78 | 7.853 | 18 |
| 117 | In 3 | −0.0054 −0.0036 −0.0189 | 1.94 | 7.681 | 17 |
| 118 | In 4 | −0.0200 0.0000 0.0000 | 1.75 | 6.471 | 22 |
| 119 | In 4 | −0.0079 −0.0184 0.0000 | 1.72 | 6.963 | 16 |
| 120 | In 4 | −0.0054 −0.0036 −0.0189 | 2.04 | 10.439 | 15 |
| 121 | I 5 | −0.0200 0.0000 0.0000 | 1.25 | 5.518 | 20 |
| 122 | I 5 | −0.0079 −0.0184 0.0000 | 0.63 | 1.794 | 25 |
| 123 | I 5 | −0.0054 −0.0036 −0.0189 | 0.62 | 3.069 | 14 |
| 124 | I 6 | −0.0200 0.0000 0.0000 | 1.60 | 4.606 | 14 |
| 125 | I 6 | −0.0079 −0.0184 0.0000 | 0.64 | 2.275 | 16 |
| 126 | I 6 | −0.0054 −0.0036 −0.0189 | 0.37 | 1.941 | 14 |
| 127 | I 7 | −0.0200 0.0000 0.0000 | 0.47 | 2.418 | 16 |
| 128 | I 7 | −0.0079 −0.0184 0.0000 | 0.29 | 1.493 | 15 |
| 129 | I 7 | −0.0054 −0.0036 −0.0189 | 1.35 | 2.928 | 16 |
| 130 | I 8 | −0.0200 0.0000 0.0000 | −0.58 | 2.345 | 16 |
| 131 | I 8 | −0.0079 −0.0184 0.0000 | −0.87 | 2.346 | 16 |
| 132 | I 8 | −0.0054 −0.0036 −0.0189 | 1.35 | 4.055 | 14 |
| 133 | I 9 | −0.0200 0.0000 0.0000 | 0.05 | 1.348 | 14 |
| 134 | I 9 | −0.0079 −0.0184 0.0000 | 0.96 | 1.727 | 23 |
| 135 | I 9 | −0.0054 −0.0036 −0.0189 | 0.09 | 4.726 | 16 |
| 136 | I 10 | −0.0200 0.0000 0.0000 | 0.76 | 2.736 | 15 |
| 137 | I 10 | −0.0079 −0.0184 0.0000 | 0.40 | 3.670 | 18 |
| 138 | I 10 | −0.0054 −0.0036 −0.0189 | 0.38 | 1.924 | 14 |
| 139 | I 11 | −0.0200 0.0000 0.0000 | 0.68 | 1.847 | 16 |
| 140 | I 11 | −0.0079 −0.0184 0.0000 | 1.47 | 5.520 | 13 |
| 141 | I 11 | −0.0054 −0.0036 −0.0189 | 0.92 | 3.089 | 19 |
| 142 | I 12 | −0.0200 0.0000 0.0000 | 0.56 | 3.624 | 16 |
| 143 | I 12 | −0.0079 −0.0184 0.0000 | 1.04 | 2.698 | 14 |
| 144 | I 12 | −0.0054 −0.0036 −0.0189 | 0.40 | 1.889 | 14 |
| 145 | I 13 | −0.0200 0.0000 0.0000 | 0.71 | 1.306 | 15 |
| 146 | I 13 | −0.0079 −0.0184 0.0000 | 0.48 | 1.196 | 18 |
| 147 | I 13 | −0.0054 −0.0036 −0.0189 | 1.82 | 6.570 | 18 |
| 148 | I 14 | −0.0200 0.0000 0.0000 | 0.67 | 3.911 | 17 |
| 149 | I 14 | −0.0079 −0.0184 0.0000 | 1.05 | 4.272 | 15 |
| 150 | I 14 | −0.0054 −0.0036 −0.0189 | 1.52 | 2.844 | 18 |
| 151 | I 15 | −0.0200 0.0000 0.0000 | −0.53 | 2.894 | 19 |
| 152 | I 15 | −0.0079 −0.0184 0.0000 | 0.10 | 3.316 | 19 |
| 153 | I 15 | −0.0054 −0.0036 −0.0189 | 0.45 | 4.544 | 15 |
| 154 | I 16 | −0.0200 0.0000 0.0000 | 0.95 | 5.809 | 14 |
| 155 | I 16 | −0.0079 −0.0184 0.0000 | 0.46 | 4.197 | 25 |
| 156 | I 16 | −0.0054 −0.0036 −0.0189 | 0.74 | 3.911 | 14 |
| 157 | I 17 | −0.0200 0.0000 0.0000 | 0.21 | 4.596 | 17 |
| 158 | I 17 | −0.0079 −0.0184 0.0000 | 0.91 | 4.460 | 14 |
| 159 | I 17 | −0.0054 −0.0036 −0.0189 | −0.50 | 2.220 | 14 |
| 160 | I 18 | −0.0200 0.0000 0.0000 | 1.67 | 6.049 | 15 |
| 161 | I 18 | −0.0079 −0.0184 0.0000 | 1.02 | 1.142 | 19 |
| 162 | I 18 | −0.0054 −0.0036 −0.0189 | −0.17 | 2.089 | 15 |
| 163 | I 19 | −0.0200 0.0000 0.0000 | 0.31 | 1.479 | 27 |
| 164 | I 19 | −0.0079 −0.0184 0.0000 | 0.37 | 2.398 | 17 |
| 165 | I 19 | −0.0054 −0.0036 −0.0189 | 0.22 | 2.835 | 21 |
| 166 | I 20 | −0.0200 0.0000 0.0000 | 0.25 | 2.256 | 16 |
| 167 | I 20 | −0.0079 −0.0184 0.0000 | 0.82 | 4.581 | 15 |
| 168 | I 20 | −0.0054 −0.0036 −0.0189 | −0.58 | 1.889 | 15 |
| 169 | I 21 | −0.0200 0.0000 0.0000 | −0.55 | 2.341 | 27 |
| 170 | I 21 | −0.0079 −0.0184 0.0000 | −0.98 | 2.284 | 19 |
| 171 | I 21 | −0.0054 −0.0036 −0.0189 | 1.42 | 3.911 | 19 |
| 172 | I 22 | −0.0200 0.0000 0.0000 | 1.22 | 1.659 | 20 |
| 173 | I 22 | −0.0079 −0.0184 0.0000 | 0.63 | 1.260 | 14 |
| 174 | I 22 | −0.0054 −0.0036 −0.0189 | 1.55 | 4.876 | 16 |
| 175 | I 23 | −0.0200 0.0000 0.0000 | 0.75 | 2.507 | 14 |
| 176 | I 23 | −0.0079 −0.0184 0.0000 | 0.33 | 4.032 | 18 |
| 177 | I 23 | −0.0054 −0.0036 −0.0189 | 1.17 | 3.398 | 16 |
| 178 | I 24 | −0.0200 0.0000 0.0000 | 0.52 | 1.105 | 16 |
| 179 | I 24 | −0.0079 −0.0184 0.0000 | 1.25 | 6.029 | 14 |
| 180 | I 24 | −0.0054 −0.0036 −0.0189 | −0.24 | 2.046 | 14 |
| 181 | I 25 | −0.0200 0.0000 0.0000 | 0.83 | 4.037 | 22 |
| 182 | I 25 | −0.0079 −0.0184 0.0000 | 1.15 | 2.550 | 18 |
| 183 | I 25 | −0.0054 −0.0036 −0.0189 | 1.38 | 3.430 | 18 |
| 184 | I 26 | −0.0200 0.0000 0.0000 | 0.24 | 1.203 | 19 |
| 185 | I 26 | −0.0079 −0.0184 0.0000 | 0.26 | 1.270 | 14 |
| 186 | I 26 | −0.0054 −0.0036 −0.0189 | 1.79 | 6.653 | 19 |
| 187 | I 27 | −0.0200 0.0000 0.0000 | 1.07 | 4.447 | 16 |
| 188 | I 27 | −0.0079 −0.0184 0.0000 | 1.06 | 3.894 | 14 |
| 189 | I 27 | −0.0054 −0.0036 −0.0189 | 0.23 | 2.806 | 16 |
| 190 | I 28 | −0.0200 0.0000 0.0000 | 0.28 | 3.348 | 15 |
| 191 | I 28 | −0.0079 −0.0184 0.0000 | −0.62 | 2.854 | 17 |
| 192 | I 28 | −0.0054 −0.0036 −0.0189 | 0.30 | 4.425 | 16 |
| 193 | I 29 | −0.0200 0.0000 0.0000 | 0.41 | 4.227 | 15 |
| 194 | I 29 | −0.0079 −0.0184 0.0000 | 1.19 | 5.844 | 19 |
| 195 | I 29 | −0.0054 −0.0036 −0.0189 | 1.23 | 4.005 | 14 |
| 196 | I 30 | −0.0200 0.0000 0.0000 | 0.55 | 4.537 | 14 |
| 197 | I 30 | −0.0079 −0.0184 0.0000 | 0.47 | 4.580 | 14 |
| 198 | I 30 | −0.0054 −0.0036 −0.0189 | −0.26 | 2.137 | 14 |
| 199 | Ho 31 | −0.0200 0.0000 0.0000 | 1.25 | 7.055 | 14 |
| 200 | Ho 31 | −0.0079 −0.0184 0.0000 | 1.25 | 6.582 | 21 |
| 201 | Ho 31 | −0.0054 −0.0036 −0.0189 | 1.36 | 7.633 | 19 |
| 202 | Ho 32 | −0.0200 0.0000 0.0000 | 1.52 | 6.555 | 14 |
| 203 | Ho 32 | −0.0079 −0.0184 0.0000 | 1.65 | 7.021 | 14 |
| 204 | Ho 32 | −0.0054 −0.0036 −0.0189 | 1.90 | 7.727 | 16 |
| 205 | Ra 33 | −0.0200 0.0000 0.0000 | 0.70 | 2.832 | 14 |
| 206 | Ra 33 | −0.0079 −0.0184 0.0000 | 0.05 | 1.390 | 14 |
| 207 | Ra 33 | −0.0054 −0.0036 −0.0189 | 0.12 | 2.910 | 20 |
| 208 | Ra 34 | −0.0200 0.0000 0.0000 | 1.35 | 2.756 | 26 |
| 209 | Ra 34 | −0.0079 −0.0184 0.0000 | 0.52 | 2.461 | 18 |
| 210 | Ra 34 | −0.0054 −0.0036 −0.0189 | −0.01 | 2.720 | 18 |
| 211 | Ra 35 | −0.0200 0.0000 0.0000 | 0.98 | 2.476 | 17 |
| 212 | Ra 35 | −0.0079 −0.0184 0.0000 | 1.99 | 2.659 | 17 |
| 213 | Ra 35 | −0.0054 −0.0036 −0.0189 | 1.10 | 2.613 | 14 |
| 214 | Ra 36 | −0.0200 0.0000 0.0000 | 0.38 | 1.519 | 16 |
| 215 | Ra 36 | −0.0079 −0.0184 0.0000 | 0.48 | 2.692 | 16 |
| 216 | Ra 36 | −0.0054 −0.0036 −0.0189 | 0.81 | 2.733 | 18 |

## The run that the report quotes

```
DAV:  10    -0.108931590004E+04   -0.12626E-04   -0.12395E-04   720   0.802E-02    0.878E-02
DAV:  11    -0.108931590807E+04   -0.80282E-05   -0.66601E-05   696   0.525E-02    0.106E-01
DAV:  12    -0.108931591414E+04   -0.60665E-05   -0.56991E-05   720   0.457E-02    0.146E-01
DAV:  13    -0.108931590857E+04    0.55619E-05   -0.98854E-06   312   0.355E-02    0.112E-01
DAV:  14    -0.108931590030E+04    0.82768E-05   -0.35619E-05   552   0.260E-02    0.426E-02
DAV:  15    -0.108931590158E+04   -0.12857E-05   -0.13481E-05   440   0.307E-02    0.395E-02
DAV:  16    -0.108931590191E+04   -0.32262E-06   -0.21761E-06   312   0.197E-02
   1 F= -.10893159E+04 E0= -.10893159E+04  d E =-.486921E-17
```

```
  FREE ENERGIE OF THE ION-ELECTRON SYSTEM (eV)
  ---------------------------------------------------
  free  energy   TOTEN  =     -1089.31590191 eV

  energy  without entropy=    -1089.31590191  energy(sigma->0) =    -1089.31590191
 POSITION                                       TOTAL-FORCE (eV/Angst)
 -----------------------------------------------------------------------------------
     12.60348      8.67196      2.14655        -0.001166      0.002599     -0.015931
      5.46670      4.16399     12.18025         0.065797      0.013997      0.203591
     14.81341      9.97742      9.56143         0.001759      0.010596      0.021008
      3.58209      2.39975      4.78945         0.022662      0.004375     -0.014996
      5.71485      1.33979      6.16286         0.008036      0.011890     -0.002967
     11.17579      3.97143      3.19286         0.034213     -0.004143     -0.007895
      7.07405      8.10756      4.34298         0.000182      0.000584      0.041761
      9.32020      6.76830      0.97235        -0.052426     -0.050357      0.057755
      8.92140      5.35365      6.76318        -0.011392      0.038468     -0.048596
     13.95151      6.56397      1.08312         0.010460     -0.023716      0.001651
     16.39885      6.54291     13.57340         0.014466     -0.048404     -0.027710
      9.03276      1.87480      8.49202        -0.009519      0.031495     -0.004171
      4.79320      4.21896      9.56435        -0.005030      0.006984     -0.107188
      6.91737      3.96707      3.14854        -0.004658      0.014475      0.051353
     11.34539      7.95321      4.49850        -0.058707     -0.009447     -0.007424
     17.17620     11.15150     10.40018        -0.010479     -0.016182      0.003100
     14.64762      2.63668     13.60859        -0.023926      0.026270     -0.053915
      7.79636      2.94576     13.02334        -0.018884      0.053385     -0.061358
     12.09580      5.12290     11.77433         0.001285     -0.006441     -0.020548
      9.94179     10.53714     10.61396        -0.010756      0.000880     -0.048563
     11.76042      7.72053      8.38043        -0.051031     -0.056457      0.059541
     10.29306      7.91061     14.15694         0.043927      0.000328      0.014864
     15.68211      7.97148      7.92326         0.011425     -0.030573      0.026565
      3.39743      5.02036      5.61021         0.014548     -0.003297     -0.035777
     11.10273     10.26059      0.50742        -0.001112      0.032895      0.033582
      3.37165      1.76266      2.15265         0.000156      0.004952      0.025816
      8.22969      6.61978     10.59314         0.009284      0.011866     -0.021739
     13.64636      9.11479     11.91314        -0.021544     -0.058193     -0.020969
     14.61644     10.38398      2.97575        -0.017573      0.008620      0.026505
     12.49052      1.27096      6.19174        -0.017882     -0.016394     -0.026699
      9.05673      5.86657      3.83508        -0.007386      0.003615     -0.009093
     10.82834      7.83086     11.24139         0.013088      0.008011      0.017392
      6.14376      8.46224      0.94111         0.006161     -0.012218     -0.027403
      9.01223      2.96647      0.44269         0.047735     -0.016913     -0.041714
      8.16611      8.92216      7.84194         0.023163      0.067833      0.009684
     12.05720      4.11860      8.35510        -0.004876     -0.001385      0.010490
 -----------------------------------------------------------------------------------
    total drift:                                0.007262      0.000862     -0.000332
```

Further known sources of error: the phonons' missing dipole–dipole term.
